# The linear electro-optic effect: RbMgAuBr4, polymorph S3

The nominal charges in RbMgAuBr4 are Rb +1, Mg +2, Au +1 and Br -1.

The modes are from r²SCAN+rVV10, and the response to a field from r²SCAN, in our DFT code.

A field changes the inverse of ε∞ by r times the field, which is the linear electro-optic effect. In a field too fast for the crystal to change its shape, r has two parts. The electrons' is −4d/n⁴ along a principal axis, from the second-harmonic tensor d that was calculated with the piezoelectricity. In pm/V, with the light's pairs xx, yy, zz, yz, xz and xy as rows and the field along x, y and z as columns, it is:

```
 0.547   0.188  -0.120
 0.058  -0.189   0.418
-0.134   0.025  -0.021
-0.257   0.411   0.029
-0.138  -0.259  -0.145
 0.186   0.042  -0.257
```

The ions' part comes from modes that both carry a dipole p and have a Raman tensor R. A field E moves the mode by p·E/ω², which changes ε∞ by 4πR/V times that. The dipoles and tensors are those calculated for the infrared and Raman spectra. Each mode gives the following to r₁₁, the largest entry of the whole, and to its own largest entry, in pm/V:

| cm⁻¹ | Symmetry | Size of p (e/√amu) | Size of R (Å²/√amu) | To r₁₁ | Its largest |
| --- | --- | --- | --- | --- | --- |
| 23.9 | A | 0.0388 | 0.124 | 0.0811 | 0.1390 |
| 26.8 | A | 0.0253 | 0.467 | 0.0689 | 0.3717 |
| 29.7 | A | 0.0342 | 0.446 | -0.0135 | 0.3585 |
| 30.1 | A | 0.0373 | 0.223 | -0.0315 | 0.1121 |
| 34.0 | A | 0.0527 | 0.637 | 0.4523 | 0.6772 |
| 35.5 | A | 0.0491 | 0.405 | -0.1695 | 0.2601 |
| 37.5 | A | 0.0423 | 0.428 | 0.0912 | 0.1661 |
| 39.5 | A | 0.0215 | 0.567 | 0.2185 | 0.2185 |
| 40.7 | A | 0.0227 | 0.366 | -0.0011 | 0.0855 |
| 41.8 | A | 0.0272 | 0.343 | 0.0839 | 0.1389 |
| 44.1 | A | 0.0521 | 0.412 | 0.1503 | 0.1874 |
| 47.1 | A | 0.0583 | 0.278 | 0.1217 | 0.1230 |
| 48.7 | A | 0.0338 | 0.367 | -0.0111 | 0.1007 |
| 49.9 | A | 0.0770 | 0.430 | 0.3196 | 0.3196 |
| 50.5 | A | 0.0855 | 0.541 | -0.3814 | 0.3814 |
| 53.4 | A | 0.0468 | 0.436 | -0.0062 | 0.0908 |
| 54.5 | A | 0.0356 | 0.376 | -0.0257 | 0.0612 |
| 56.1 | A | 0.1114 | 0.460 | -0.0735 | 0.2412 |
| 57.1 | A | 0.1450 | 0.449 | 0.0960 | 0.2623 |
| 57.7 | A | 0.1408 | 0.455 | 0.4112 | 0.4112 |
| 59.0 | A | 0.0313 | 0.290 | -0.0444 | 0.0444 |
| 61.8 | A | 0.0755 | 0.549 | 0.0276 | 0.1757 |
| 62.3 | A | 0.0643 | 0.751 | 0.0541 | 0.2317 |
| 64.2 | A | 0.0704 | 0.702 | -0.1097 | 0.1752 |
| 65.4 | A | 0.0877 | 0.477 | -0.0140 | 0.1605 |
| 66.5 | A | 0.0446 | 0.539 | 0.0940 | 0.0940 |
| 68.6 | A | 0.0149 | 0.809 | 0.0044 | 0.0709 |
| 70.2 | A | 0.0937 | 0.336 | -0.1686 | 0.1686 |
| 71.8 | A | 0.1006 | 0.254 | -0.0233 | 0.1079 |
| 73.0 | A | 0.1348 | 0.303 | 0.0195 | 0.2063 |
| 75.8 | A | 0.1244 | 0.411 | 0.0411 | 0.1432 |
| 76.9 | A | 0.0561 | 0.731 | 0.1195 | 0.1195 |
| 78.1 | A | 0.1152 | 0.202 | 0.0094 | 0.0674 |
| 79.8 | A | 0.1377 | 0.186 | 0.0381 | 0.0813 |
| 82.5 | A | 0.1601 | 0.638 | 0.0797 | 0.2412 |
| 83.7 | A | 0.1228 | 0.287 | 0.0338 | 0.0757 |
| 85.4 | A | 0.0464 | 0.362 | -0.0062 | 0.0578 |
| 86.5 | A | 0.0500 | 0.292 | -0.0002 | 0.0373 |
| 88.6 | A | 0.1248 | 0.318 | 0.0082 | 0.0817 |
| 88.9 | A | 0.0328 | 0.412 | 0.0119 | 0.0291 |
| 91.4 | A | 0.0480 | 0.374 | 0.0022 | 0.0296 |
| 93.9 | A | 0.1297 | 0.639 | 0.0291 | 0.1668 |
| 94.8 | A | 0.1517 | 0.321 | 0.0157 | 0.1301 |
| 96.0 | A | 0.1463 | 0.239 | -0.0169 | 0.0634 |
| 96.4 | A | 0.1809 | 0.433 | 0.0420 | 0.1679 |
| 100.6 | A | 0.0843 | 0.543 | -0.0412 | 0.0604 |
| 101.8 | A | 0.2660 | 0.211 | -0.0170 | 0.1047 |
| 103.1 | A | 0.1751 | 0.212 | -0.0117 | 0.0528 |
| 104.6 | A | 0.1869 | 0.355 | -0.0232 | 0.0941 |
| 104.9 | A | 0.1633 | 0.353 | 0.0157 | 0.1382 |
| 106.8 | A | 0.0874 | 0.363 | 0.0033 | 0.0500 |
| 109.7 | A | 0.1559 | 0.228 | -0.0304 | 0.0478 |
| 113.3 | A | 0.0558 | 0.365 | -0.0044 | 0.0313 |
| 115.0 | A | 0.0566 | 0.246 | 0.0000 | 0.0179 |
| 118.6 | A | 0.0191 | 0.304 | 0.0008 | 0.0087 |
| 120.5 | A | 0.0566 | 0.422 | 0.0080 | 0.0335 |
| 124.9 | A | 0.0653 | 0.241 | -0.0001 | 0.0181 |
| 139.4 | A | 0.1022 | 1.026 | 0.0454 | 0.1193 |
| 140.4 | A | 0.0917 | 0.762 | 0.0191 | 0.0890 |
| 147.2 | A | 0.0675 | 0.269 | -0.0005 | 0.0181 |
| 154.1 | A | 0.1304 | 0.696 | -0.0075 | 0.0841 |
| 161.8 | A | 0.6637 | 0.278 | -0.0129 | 0.1894 |
| 164.2 | A | 0.4480 | 0.671 | 0.0398 | 0.2798 |
| 169.1 | A | 0.1906 | 1.691 | -0.0377 | 0.2116 |
| 185.6 | A | 0.0435 | 3.229 | 0.0345 | 0.1124 |
| 191.9 | A | 0.0235 | 2.930 | -0.0233 | 0.0338 |
| 195.3 | A | 0.2393 | 0.955 | 0.0063 | 0.1256 |
| 197.6 | A | 0.3364 | 0.958 | 0.0820 | 0.1086 |
| 208.3 | A | 0.7729 | 0.217 | -0.0221 | 0.0592 |
| 219.5 | A | 0.3172 | 0.210 | 0.0047 | 0.0298 |
| 221.8 | A | 0.1078 | 1.394 | 0.0197 | 0.0466 |
| 230.7 | A | 0.2717 | 0.847 | -0.0108 | 0.0625 |
| 233.9 | A | 0.2902 | 0.693 | 0.0008 | 0.0767 |
| 234.9 | A | 0.1674 | 0.418 | -0.0015 | 0.0351 |
| 242.5 | A | 0.2496 | 0.241 | 0.0081 | 0.0250 |
| 246.6 | A | 0.2695 | 0.432 | 0.0128 | 0.0321 |
| 261.5 | A | 0.4231 | 0.588 | -0.0665 | 0.0665 |
| 263.9 | A | 0.3695 | 0.933 | -0.0151 | 0.1181 |
| 270.5 | A | 0.0877 | 0.492 | 0.0003 | 0.0132 |
| 284.9 | A | 0.1748 | 0.537 | 0.0112 | 0.0161 |
| 286.8 | A | 0.9052 | 0.680 | 0.0017 | 0.1918 |

Together with the electrons' part, the tensor at zero strain is:

```
 2.164   0.447  -1.020
-0.509  -0.607   1.100
 0.095   0.259  -0.034
-0.497   0.903   0.237
-0.479  -0.329   0.188
-0.020  -0.281  -0.661
```

So r₁₁ is 0.547 from the electrons plus 1.617 from the ions, or 2.164 pm/V. The bound on d gives an error of 0.008, an error of 0.296 Å² in each atom's Raman slopes 0.143, the tests of the frequencies 0.008 and the error of ε∞ 0.016, which is 0.144 in quadrature. A slow field also strains the crystal, which adds a part that isn't included. The light's frequency is taken as zero.

The error bars are numerical, and rounded up. They leave out the functional's own error, which is usually the larger, and all effects of temperature.
